# A pull to the peak of the stress for S52: Sn5PbCO4

Its self-consistent runs, the preliminary ones and those for corrections included. Energies and band edges depend on the cutoff and k-points, and different programs and functionals share no zero
| Program | Functional | Cutoff (eV) | Cell | Å³/atom | k-points | Energy (eV) | Pressure (GPa) | Largest force (eV/Å) |
| --- | --- | --- | --- | --- | --- | --- | --- | --- |
| Our DFT code | r2scan+rvv10 | 500 | Pb4Sn20C4O16 | 21.281 | 26 | −178495.96953 | −0.000 | 0.0083 |
| Our DFT code | r2scan+rvv10 | 500 | Pb4Sn20C4O16 | 21.280 | 26 | −178495.96962 | −0.001 | 0.0019 |
| Our DFT code | r2scan+rvv10 | 500 | Pb4Sn20C4O16 | 21.320 | 55 | −178495.91208 | 0.003 | 0.0088 |
| Our DFT code | r2scan+rvv10 | 500 | Pb4Sn20C4O16 | 21.413 | 42 | −178495.92024 | −0.061 | 0.0006 |
| Our DFT code | r2scan+rvv10 | 500 | Pb4Sn20C4O16 | 21.628 | 42 | −178495.90722 | −0.345 | 0.0013 |
| Our DFT code | r2scan+rvv10 | 500 | Pb4Sn20C4O16 | 21.628 | 42 | −178495.91147 | −0.251 | 0.0016 |
| Our DFT code | r2scan+rvv10 | 500 | Pb4Sn20C4O16 | 21.412 | 42 | −178495.91043 | −0.120 | 0.0015 |
| Our DFT code | r2scan+rvv10 | 500 | Pb4Sn20C4O16 | 21.412 | 42 | −178495.92068 | −0.062 | 0.0007 |
| Our DFT code | r2scan+rvv10 | 500 | Pb4Sn20C4O16 | 21.412 | 42 | −178495.92017 | −0.058 | 0.0012 |
| Our DFT code | r2scan+rvv10 | 500 | Pb4Sn20C4O16 | 21.429 | 42 | −178495.92415 | −0.081 | 0.0010 |
| Our DFT code | r2scan+rvv10 | 500 | Pb4Sn20C4O16 | 21.739 | 42 | −178495.78115 | −0.339 | 0.0010 |
| Our DFT code | r2scan+rvv10 | 500 | Pb4Sn20C4O16 | 21.786 | 42 | −178495.80307 | −0.385 | 0.0017 |
| Our DFT code | r2scan+rvv10 | 500 | Pb4Sn20C4O16 | 21.788 | 42 | −178495.80496 | −0.392 | 0.0016 |
| Our DFT code | r2scan+rvv10 | 500 | Pb4Sn20C4O16 | 22.245 | 42 | −178495.43035 | −0.619 | 0.0015 |
| Our DFT code | r2scan+rvv10 | 500 | Pb4Sn20C4O16 | 22.248 | 42 | −178495.45231 | −0.659 | 0.0021 |
| Our DFT code | r2scan+rvv10 | 500 | Pb4Sn20C4O16 | 22.227 | 42 | −178495.45409 | −0.653 | 0.0018 |
| Our DFT code | r2scan+rvv10 | 500 | Pb4Sn20C4O16 | 22.627 | 42 | −178494.95491 | −0.928 | 0.0010 |
| Our DFT code | r2scan+rvv10 | 500 | Pb4Sn20C4O16 | 22.509 | 42 | −178494.97249 | −0.801 | 0.0021 |
| Our DFT code | r2scan+rvv10 | 500 | Pb4Sn20C4O16 | 22.447 | 42 | −178494.97453 | −0.740 | 0.0011 |
| Our DFT code | r2scan+rvv10 | 500 | Pb4Sn20C4O16 | 22.620 | 42 | −178494.54175 | −0.857 | 0.0022 |
| Our DFT code | r2scan+rvv10 | 500 | Pb4Sn20C4O16 | 22.421 | 42 | −178494.56187 | −0.667 | 0.0012 |
| Our DFT code | r2scan+rvv10 | 500 | Pb4Sn20C4O16 | 22.388 | 42 | −178494.56381 | −0.625 | 0.0005 |
| Our DFT code | r2scan+rvv10 | 500 | Pb4Sn20C4O16 | 22.372 | 42 | −178494.56442 | −0.612 | 0.0011 |
| Our DFT code | r2scan+rvv10 | 500 | Pb4Sn20C4O16 | 22.369 | 42 | −178494.56500 | −0.610 | 0.0015 |
| Our DFT code | r2scan+rvv10 | 500 | Pb4Sn20C4O16 | 22.338 | 42 | −178494.63097 | −0.259 | 0.0017 |
| Our DFT code | r2scan+rvv10 | 500 | Pb4Sn20C4O16 | 22.348 | 42 | −178494.64604 | −0.264 | 0.0014 |
| Our DFT code | r2scan+rvv10 | 500 | Pb4Sn20C4O16 | 22.430 | 42 | −178494.66178 | −0.404 | 0.0007 |
| Our DFT code | r2scan+rvv10 | 500 | Pb4Sn20C4O16 | 22.393 | 42 | −178494.68812 | −0.263 | 0.0020 |
| Our DFT code | r2scan+rvv10 | 500 | Pb4Sn20C4O16 | 22.428 | 42 | −178494.68823 | −0.301 | 0.0026 |
| Our DFT code | r2scan+rvv10 | 500 | Pb4Sn20C4O16 | 22.343 | 42 | −178495.22092 | −0.709 | 0.0010 |
| Our DFT code | r2scan+rvv10 | 500 | Pb4Sn20C4O16 | 22.361 | 42 | −178495.22102 | −0.728 | 0.0007 |
| Our DFT code | r2scan+rvv10 | 500 | Pb4Sn20C4O16 | 22.539 | 42 | −178494.74706 | −0.794 | 0.0011 |
| Our DFT code | r2scan+rvv10 | 500 | Pb4Sn20C4O16 | 22.383 | 42 | −178494.75897 | −0.661 | 0.0014 |
| Our DFT code | r2scan+rvv10 | 500 | Pb4Sn20C4O16 | 22.346 | 42 | −178494.76026 | −0.623 | 0.0017 |
| Our DFT code | r2scan+rvv10 | 500 | Pb4Sn20C4O16 | 22.400 | 42 | −178494.86024 | −0.679 | 0.0013 |
| Our DFT code | r2scan+rvv10 | 500 | Pb4Sn20C4O16 | 22.376 | 42 | −178494.86112 | −0.664 | 0.0009 |
